# Tests for magnetic moments: Cs6SrCaEuHg2PbCl18

The nominal charges in Cs6SrCaEuHg2PbCl18 are Cs +1, Sr +2, Ca +2, Eu +2, Hg +2, Pb +2 and Cl -1.

Our DFT code, spin-polarised r²SCAN+U with U in eV of Eu 10.39, polymorph F2 (state F2-1), seeded moments: free atoms (some lines and columns)
Crystal: 60 atoms, lattice volume = 1923.258 Å³
Starting moments: Σ|m| = 14 μB on 2 of 60 sites
SCF iter   1: F=-211824.273622 eV  dr2=3.13e3  M=14.542 μB ∫|m|=15.257 μB
SCF iter   2: F=-214759.670802 eV  dr2=1.01e2  M=14.011 μB ∫|m|=14.531 μB
SCF iter   8: F=-214828.152249 eV  dr2=2.04e-2  M=14.000 μB ∫|m|=14.304 μB
SCF iter  14: F=-214828.159819 eV  dr2=2.52e-6  M=14.000 μB ∫|m|=14.307 μB
SCF converged after 14 iterations
Magnetization: 14.0000 μB (278.0000 up, 264.0000 down)
Absolute magnetization: 14.3076 μB (∫|ρ↑−ρ↓|, with the PAW one-centre terms)
E sigma→0 (E₀):  -214828.159819 eV

Our DFT code, spin-polarised r²SCAN+U with U in eV of Eu 10.39, polymorph F2 (state F2-1), seeded moments: nominal charges (some lines and columns)
Crystal: 60 atoms, lattice volume = 1923.258 Å³
Starting moments: Σ|m| = 13.3 μB on 2 of 60 sites
SCF iter   1: dr2=3.13e3  M=14.500 μB ∫|m|=15.181 μB
SCF iter   2: dr2=1.01e2  M=14.011 μB ∫|m|=14.525 μB
SCF iter   8: dr2=2.07e-2  M=14.000 μB ∫|m|=14.300 μB
SCF iter  15: F=-214828.159817 eV  dr2=1.04e-5  M=14.000 μB ∫|m|=14.307 μB
SCF converged after 15 iterations
Magnetization: 14.0000 μB (278.0000 up, 264.0000 down)
Absolute magnetization: 14.3076 μB (∫|ρ↑−ρ↓|, with the PAW one-centre terms)
E sigma→0 (E₀):  -214828.159817 eV

Our DFT code, spin-polarised r²SCAN+U with U in eV of Eu 10.39, polymorph F2 (state F2-1), seeded moments: last state (some lines and columns)
Crystal: 60 atoms, lattice volume = 1923.258 Å³
Starting moments: Σ|m| = 13.89 μB on 2 of 60 sites
SCF iter   1: dr2=3.13e3  M=14.559 μB ∫|m|=15.264 μB
SCF iter   2: dr2=1.01e2  M=14.012 μB ∫|m|=14.532 μB
SCF iter   8: dr2=2.03e-2  M=14.000 μB ∫|m|=14.304 μB
SCF iter  15: F=-214828.159818 eV  dr2=6.30e-6  M=14.000 μB ∫|m|=14.307 μB
SCF converged after 15 iterations
Magnetization: 14.0000 μB (278.0000 up, 264.0000 down)
Absolute magnetization: 14.3075 μB (∫|ρ↑−ρ↓|, with the PAW one-centre terms)
E sigma→0 (E₀):  -214828.159818 eV

Our DFT code, spin-polarised r²SCAN+U with U in eV of Eu 8.91, polymorph F3 (state F3-358), seeded moments: free atoms (some lines and columns)
Crystal: 60 atoms, lattice volume = 1925.453 Å³
Starting moments: Σ|m| = 14 μB on 2 of 60 sites
SCF iter   1: F=-214790.776860 eV  dr2=7.16e1  M=14.000 μB ∫|m|=14.952 μB
SCF iter   2: F=-214815.951427 eV  dr2=2.54e1  M=14.000 μB ∫|m|=14.571 μB
SCF iter   8: F=-214828.330169 eV  dr2=5.40e-3  M=14.000 μB ∫|m|=14.311 μB
SCF iter  14: F=-214828.333835 eV  dr2=6.55e-7  M=14.000 μB ∫|m|=14.318 μB
SCF converged after 14 iterations
Magnetization: 14.0000 μB (278.0000 up, 264.0000 down)
Absolute magnetization: 14.3184 μB (∫|ρ↑−ρ↓|, with the PAW one-centre terms)
E sigma→0 (E₀):  -214828.333835 eV

Our DFT code, spin-polarised r²SCAN+U with U in eV of Eu 8.91, polymorph F3 (state F3-358), seeded moments: nominal charges (some lines and columns)
Crystal: 60 atoms, lattice volume = 1925.453 Å³
Starting moments: Σ|m| = 13.3 μB on 2 of 60 sites
SCF iter   1: dr2=7.16e1  M=14.000 μB ∫|m|=14.902 μB
SCF iter   2: dr2=2.53e1  M=14.000 μB ∫|m|=14.566 μB
SCF iter   8: dr2=5.31e-3  M=14.000 μB ∫|m|=14.308 μB
SCF iter  14: F=-214828.333831 eV  dr2=1.37e-5  M=14.000 μB ∫|m|=14.318 μB
SCF converged after 14 iterations
Magnetization: 14.0000 μB (278.0000 up, 264.0000 down)
Absolute magnetization: 14.3185 μB (∫|ρ↑−ρ↓|, with the PAW one-centre terms)
E sigma→0 (E₀):  -214828.333831 eV

Our DFT code, spin-polarised r²SCAN+U with U in eV of Eu 8.91, polymorph F3 (state F3-358), seeded moments: last state (some lines and columns)
Crystal: 60 atoms, lattice volume = 1925.453 Å³
Starting moments: Σ|m| = 13.87 μB on 2 of 60 sites
SCF iter   1: dr2=7.16e1  M=14.000 μB ∫|m|=14.943 μB
SCF iter   2: dr2=2.53e1  M=14.000 μB ∫|m|=14.571 μB
SCF iter   8: dr2=5.35e-3  M=14.000 μB ∫|m|=14.311 μB
SCF iter  14: F=-214828.333831 eV  dr2=1.22e-5  M=14.000 μB ∫|m|=14.318 μB
SCF converged after 14 iterations
Magnetization: 14.0000 μB (278.0000 up, 264.0000 down)
Absolute magnetization: 14.3185 μB (∫|ρ↑−ρ↓|, with the PAW one-centre terms)
E sigma→0 (E₀):  -214828.333831 eV

Our DFT code, spin-polarised r²SCAN+U with U in eV of Eu 9.44, polymorph F4 (state F4-316), seeded moments: free atoms (some lines and columns)
Crystal: 60 atoms, lattice volume = 1931.855 Å³
Starting moments: Σ|m| = 14 μB on 2 of 60 sites
SCF iter   1: F=-214737.108473 eV  dr2=1.32e2  M=14.257 μB ∫|m|=14.937 μB
SCF iter   2: F=-214801.113865 eV  dr2=4.52e1  M=14.095 μB ∫|m|=14.575 μB
SCF iter   8: F=-214828.231979 eV  dr2=4.64e-2  M=14.000 μB ∫|m|=14.307 μB
SCF iter  15: F=-214828.254656 eV  dr2=1.07e-6  M=14.000 μB ∫|m|=14.301 μB
SCF converged after 15 iterations
Magnetization: 14.0000 μB (278.0000 up, 264.0000 down)
Absolute magnetization: 14.3009 μB (∫|ρ↑−ρ↓|, with the PAW one-centre terms)
E sigma→0 (E₀):  -214828.254656 eV

Our DFT code, spin-polarised r²SCAN+U with U in eV of Eu 9.44, polymorph F4 (state F4-316), seeded moments: nominal charges (some lines and columns)
Crystal: 60 atoms, lattice volume = 1931.855 Å³
Starting moments: Σ|m| = 13.3 μB on 2 of 60 sites
SCF iter   1: dr2=1.32e2  M=14.225 μB ∫|m|=14.882 μB
SCF iter   2: dr2=4.49e1  M=14.098 μB ∫|m|=14.573 μB
SCF iter   8: dr2=4.32e-2  M=14.000 μB ∫|m|=14.305 μB
SCF iter  15: F=-214828.254654 eV  dr2=8.51e-6  M=14.000 μB ∫|m|=14.301 μB
SCF converged after 15 iterations
Magnetization: 14.0000 μB (278.0000 up, 264.0000 down)
Absolute magnetization: 14.3009 μB (∫|ρ↑−ρ↓|, with the PAW one-centre terms)
E sigma→0 (E₀):  -214828.254654 eV

Our DFT code, spin-polarised r²SCAN+U with U in eV of Eu 9.44, polymorph F4 (state F4-316), seeded moments: last state (some lines and columns)
Crystal: 60 atoms, lattice volume = 1931.855 Å³
Starting moments: Σ|m| = 13.85 μB on 2 of 60 sites
SCF iter   1: dr2=1.32e2  M=14.256 μB ∫|m|=14.932 μB
SCF iter   2: dr2=4.52e1  M=14.114 μB ∫|m|=14.589 μB
SCF iter   8: dr2=5.69e-2  M=14.000 μB ∫|m|=14.309 μB
SCF iter  15: F=-214828.254655 eV  dr2=7.25e-6  M=14.000 μB ∫|m|=14.301 μB
SCF converged after 15 iterations
Magnetization: 14.0000 μB (278.0000 up, 264.0000 down)
Absolute magnetization: 14.3009 μB (∫|ρ↑−ρ↓|, with the PAW one-centre terms)
E sigma→0 (E₀):  -214828.254655 eV

Our DFT code, spin-polarised r²SCAN+U with U in eV of Eu 7.3, polymorph S1289, seeded moments: free atoms (some lines and columns)
Crystal: 60 atoms, lattice volume = 1909.749 Å³
Starting moments: Σ|m| = 14 μB on 2 of 60 sites
SCF iter   1: F=-214559.320113 eV  dr2=3.19e2  M=14.332 μB ∫|m|=15.143 μB
SCF iter   2: F=-214783.557415 eV  dr2=6.58e1  M=13.991 μB ∫|m|=14.646 μB
SCF iter  22: F=-214826.203428 eV  dr2=5.26e-2  M=12.358 μB ∫|m|=12.931 μB
SCF iter  42: F=-214826.281682 eV  dr2=1.55e-5  M=12.000 μB ∫|m|=12.989 μB
SCF converged after 42 iterations
Magnetization: 12.0004 μB (277.0002 up, 264.9998 down)
Absolute magnetization: 12.9893 μB (∫|ρ↑−ρ↓|, with the PAW one-centre terms)
E sigma→0 (E₀):  -214826.275708 eV

Our DFT code, spin-polarised r²SCAN+U with U in eV of Eu 7.3, polymorph S1289, seeded moments: nominal charges (some lines and columns)
Crystal: 60 atoms, lattice volume = 1909.749 Å³
Starting moments: Σ|m| = 13.3 μB on 2 of 60 sites
SCF iter   1: dr2=3.18e2  M=14.295 μB ∫|m|=15.075 μB
SCF iter   2: dr2=6.60e1  M=13.995 μB ∫|m|=14.637 μB
SCF iter  16: F=-214819.475424 eV  dr2=8.80e0  M=13.011 μB ∫|m|=13.557 μB
SCF iter  31: F=-214826.278960 eV  dr2=6.99e-6  M=12.295 μB ∫|m|=12.850 μB
SCF converged after 31 iterations
Magnetization: 12.2947 μB (277.1474 up, 264.8526 down)
Absolute magnetization: 12.8497 μB (∫|ρ↑−ρ↓|, with the PAW one-centre terms)
E sigma→0 (E₀):  -214826.270993 eV

Our DFT code, spin-polarised r²SCAN+U with U in eV of Eu 7.3, polymorph S1289, seeded moments: last state (some lines and columns)
Crystal: 60 atoms, lattice volume = 1909.749 Å³
Starting moments: Σ|m| = 12.5 μB on 2 of 60 sites
SCF iter   1: dr2=3.49e2  M=12.136 μB ∫|m|=12.942 μB
SCF iter   2: dr2=9.55e1  M=12.001 μB ∫|m|=12.724 μB
SCF iter  17: F=-214826.222492 eV  dr2=8.93e-2  M=12.114 μB ∫|m|=12.765 μB
SCF iter  32: F=-214826.281637 eV  dr2=1.90e-5  M=12.000 μB ∫|m|=12.990 μB
SCF converged after 32 iterations
Magnetization: 12.0004 μB (277.0002 up, 264.9998 down)
Absolute magnetization: 12.9908 μB (∫|ρ↑−ρ↓|, with the PAW one-centre terms)
E sigma→0 (E₀):  -214826.275515 eV

Our DFT code, spin-polarised r²SCAN+U with U in eV of Eu 4.0 (a trial value), polymorph S1425, seeded moments: free atoms (some lines and columns)
Crystal: 60 atoms, lattice volume = 1941.416 Å³
Starting moments: Σ|m| = 14 μB on 2 of 60 sites
SCF iter   1: F=-212620.254755 eV  dr2=2.32e3  M=13.784 μB ∫|m|=15.288 μB
SCF iter   2: F=-214380.382644 eV  dr2=4.91e2  M=8.755 μB ∫|m|=10.906 μB
SCF iter  16: F=-213775.152296 eV  dr2=9.62e2  M=5.517 μB ∫|m|=6.498 μB
SCF iter  31: F=-214828.607889 eV  dr2=1.19e-5  M=-0.008 μB ∫|m|=13.902 μB
SCF converged after 31 iterations
Magnetization: -0.0079 μB (270.9961 up, 271.0039 down)
Absolute magnetization: 13.9021 μB (∫|ρ↑−ρ↓|, with the PAW one-centre terms)
E sigma→0 (E₀):  -214828.596008 eV

Our DFT code, spin-polarised r²SCAN+U with U in eV of Eu 4.0 (a trial value), polymorph S1425, seeded moments: nominal charges (some lines and columns)
Crystal: 60 atoms, lattice volume = 1941.416 Å³
Starting moments: Σ|m| = 13.3 μB on 2 of 60 sites
SCF iter   1: dr2=2.49e3  M=13.792 μB ∫|m|=14.991 μB
SCF iter   2: dr2=4.83e2  M=9.753 μB ∫|m|=13.696 μB
SCF iter  37: F=-214827.423042 eV  dr2=1.40e0  M=13.887 μB ∫|m|=14.339 μB
SCF iter  73: F=-214828.609832 eV  dr2=1.80e-5  M=13.572 μB ∫|m|=13.901 μB
SCF converged after 73 iterations
Magnetization: 13.5719 μB (277.7860 up, 264.2140 down)
Absolute magnetization: 13.9014 μB (∫|ρ↑−ρ↓|, with the PAW one-centre terms)
E sigma→0 (E₀):  -214828.599620 eV

Our DFT code, spin-polarised r²SCAN+U with U in eV of Eu 4.0 (a trial value), polymorph S1425, seeded moments: last state (some lines and columns)
Crystal: 60 atoms, lattice volume = 1941.416 Å³
Starting moments: Σ|m| = 13.52 μB on 2 of 60 sites
SCF iter   1: dr2=2.55e3  M=13.016 μB ∫|m|=14.124 μB
SCF iter   2: dr2=3.74e2  M=11.262 μB ∫|m|=15.688 μB
SCF iter  36: F=-214827.762703 eV  dr2=1.02e0  M=13.865 μB ∫|m|=14.174 μB
SCF iter  70: F=-214828.610182 eV  dr2=2.06e-5  M=13.572 μB ∫|m|=13.901 μB
SCF converged after 70 iterations
Magnetization: 13.5720 μB (277.7860 up, 264.2140 down)
Absolute magnetization: 13.9013 μB (∫|ρ↑−ρ↓|, with the PAW one-centre terms)
E sigma→0 (E₀):  -214828.600038 eV

Our DFT code, spin-polarised r²SCAN+U with U in eV of Eu 8.02, polymorph S1452, seeded moments: free atoms (some lines and columns)
Crystal: 60 atoms, lattice volume = 1932.092 Å³
Starting moments: Σ|m| = 14 μB on 2 of 60 sites
SCF iter   1: F=-214771.861255 eV  dr2=9.50e1  M=14.041 μB ∫|m|=14.946 μB
SCF iter   2: F=-214812.373666 eV  dr2=3.04e1  M=14.000 μB ∫|m|=14.541 μB
SCF iter   8: F=-214828.275814 eV  dr2=5.96e-3  M=14.000 μB ∫|m|=14.287 μB
SCF iter  14: F=-214828.281085 eV  dr2=8.40e-7  M=14.000 μB ∫|m|=14.295 μB
SCF converged after 14 iterations
Magnetization: 14.0000 μB (278.0000 up, 264.0000 down)
Absolute magnetization: 14.2950 μB (∫|ρ↑−ρ↓|, with the PAW one-centre terms)
E sigma→0 (E₀):  -214828.281085 eV

Our DFT code, spin-polarised r²SCAN+U with U in eV of Eu 8.02, polymorph S1452, seeded moments: nominal charges (some lines and columns)
Crystal: 60 atoms, lattice volume = 1932.092 Å³
Starting moments: Σ|m| = 13.3 μB on 2 of 60 sites
SCF iter   1: dr2=9.50e1  M=14.036 μB ∫|m|=14.902 μB
SCF iter   2: dr2=3.03e1  M=14.000 μB ∫|m|=14.538 μB
SCF iter   8: dr2=5.90e-3  M=14.000 μB ∫|m|=14.285 μB
SCF iter  14: F=-214828.281081 eV  dr2=1.69e-5  M=14.000 μB ∫|m|=14.295 μB
SCF converged after 14 iterations
Magnetization: 14.0000 μB (278.0000 up, 264.0000 down)
Absolute magnetization: 14.2952 μB (∫|ρ↑−ρ↓|, with the PAW one-centre terms)
E sigma→0 (E₀):  -214828.281081 eV

Our DFT code, spin-polarised r²SCAN+U with U in eV of Eu 8.02, polymorph S1452, seeded moments: last state (some lines and columns)
Crystal: 60 atoms, lattice volume = 1932.092 Å³
Starting moments: Σ|m| = 13.79 μB on 2 of 60 sites
SCF iter   1: dr2=9.49e1  M=14.040 μB ∫|m|=14.931 μB
SCF iter   2: dr2=3.03e1  M=14.000 μB ∫|m|=14.538 μB
SCF iter   8: dr2=6.22e-3  M=14.000 μB ∫|m|=14.288 μB
SCF iter  14: F=-214828.281079 eV  dr2=1.78e-5  M=14.000 μB ∫|m|=14.295 μB
SCF converged after 14 iterations
Magnetization: 14.0000 μB (278.0000 up, 264.0000 down)
Absolute magnetization: 14.2951 μB (∫|ρ↑−ρ↓|, with the PAW one-centre terms)
E sigma→0 (E₀):  -214828.281079 eV

Our DFT code, spin-polarised r²SCAN+U with U in eV of Eu 6.76, polymorph S508, seeded moments: free atoms (some lines and columns)
Crystal: 60 atoms, lattice volume = 1905.490 Å³
Starting moments: Σ|m| = 14 μB on 2 of 60 sites
SCF iter   1: F=-214684.671619 eV  dr2=1.90e2  M=14.016 μB ∫|m|=14.913 μB
SCF iter   2: F=-214805.774768 eV  dr2=3.40e1  M=13.544 μB ∫|m|=14.637 μB
SCF iter  12: F=-214813.838882 eV  dr2=1.31e1  M=12.101 μB ∫|m|=13.250 μB
SCF iter  23: F=-214826.543895 eV  dr2=1.85e-6  M=12.069 μB ∫|m|=12.697 μB
SCF converged after 23 iterations
Magnetization: 12.0695 μB (277.0347 up, 264.9653 down)
Absolute magnetization: 12.6949 μB (∫|ρ↑−ρ↓|, with the PAW one-centre terms)
E sigma→0 (E₀):  -214826.540732 eV

Our DFT code, spin-polarised r²SCAN+U with U in eV of Eu 6.76, polymorph S508, seeded moments: nominal charges (some lines and columns)
Crystal: 60 atoms, lattice volume = 1905.490 Å³
Starting moments: Σ|m| = 13.3 μB on 2 of 60 sites
SCF iter   1: dr2=1.90e2  M=14.014 μB ∫|m|=14.857 μB
SCF iter   2: dr2=3.41e1  M=13.606 μB ∫|m|=14.633 μB
SCF iter  16: F=-214793.708587 eV  dr2=3.62e1  M=12.000 μB ∫|m|=12.466 μB
SCF iter  31: F=-214826.542704 eV  dr2=2.50e-6  M=12.069 μB ∫|m|=12.696 μB
SCF converged after 31 iterations
Magnetization: 12.0691 μB (277.0345 up, 264.9655 down)
Absolute magnetization: 12.6935 μB (∫|ρ↑−ρ↓|, with the PAW one-centre terms)
E sigma→0 (E₀):  -214826.539557 eV

Our DFT code, spin-polarised r²SCAN+U with U in eV of Eu 6.76, polymorph S508, seeded moments: last state (some lines and columns)
Crystal: 60 atoms, lattice volume = 1905.490 Å³
Starting moments: Σ|m| = 12.35 μB on 2 of 60 sites
SCF iter   1: dr2=2.11e2  M=12.346 μB ∫|m|=13.077 μB
SCF iter   2: dr2=1.06e2  M=13.000 μB ∫|m|=13.616 μB
SCF iter  14: F=-214818.934174 eV  dr2=9.74e0  M=12.997 μB ∫|m|=13.509 μB
SCF iter  27: F=-214826.543740 eV  dr2=1.96e-6  M=12.068 μB ∫|m|=12.702 μB
SCF converged after 27 iterations
Magnetization: 12.0680 μB (277.0340 up, 264.9660 down)
Absolute magnetization: 12.6999 μB (∫|ρ↑−ρ↓|, with the PAW one-centre terms)
E sigma→0 (E₀):  -214826.540635 eV
